# The linear electro-optic effect: K2Rb2AgHgAs6S18, polymorph F1

The nominal charges in K2Rb2AgHgAs6S18 are K +1, Rb +1, Ag +1, Hg +1, As +5 and S -2.

## Ordering F1-1 (P1)

It stands for 80% of the polymorph at 300 K. Its modes are its own, so what follows isn't averaged with other orderings.

The modes are from r²SCAN+rVV10, and the response to a field from r²SCAN, in our DFT code.

A field changes the inverse of ε∞ by r times the field, which is the linear electro-optic effect. In a field too fast for the crystal to change its shape, r has two parts. The electrons' is −4d/n⁴ along a principal axis, from the second-harmonic tensor d that was calculated with the piezoelectricity. In pm/V, with the light's pairs xx, yy, zz, yz, xz and xy as rows and the field along x, y and z as columns, it is:

```
-0.266  -0.047   0.508
-0.013   1.393   0.373
 0.641   0.500   0.202
-0.201   0.399   0.472
 0.537  -0.217   0.640
-0.059   0.010  -0.196
```

The ions' part comes from modes that both carry a dipole p and have a Raman tensor R. A field E moves the mode by p·E/ω², which changes ε∞ by 4πR/V times that. The dipoles and tensors are those calculated for the infrared and Raman spectra. Each mode gives the following to r₂₂, the largest entry of the whole, and to its own largest entry, in pm/V:

| cm⁻¹ | Symmetry | Size of p (e/√amu) | Size of R (Å²/√amu) | To r₂₂ | Its largest |
| --- | --- | --- | --- | --- | --- |
| 18.2 | A | 0.0789 | 0.756 | -0.0108 | 0.7264 |
| 22.6 | A | 0.0832 | 1.616 | -0.1232 | 1.1082 |
| 24.0 | A | 0.0762 | 0.989 | 0.1709 | 0.3263 |
| 24.9 | A | 0.0334 | 1.253 | 0.0393 | 0.2494 |
| 26.3 | A | 0.0686 | 1.578 | -0.5703 | 0.5703 |
| 28.7 | A | 0.1093 | 1.180 | -0.4872 | 0.6575 |
| 29.7 | A | 0.0855 | 1.031 | 0.0027 | 0.5964 |
| 30.7 | A | 0.0947 | 1.492 | 0.1593 | 0.8025 |
| 31.6 | A | 0.0522 | 0.530 | 0.0371 | 0.0780 |
| 32.6 | A | 0.0821 | 1.844 | 0.4168 | 0.4275 |
| 35.3 | A | 0.0518 | 1.744 | 0.0980 | 0.3789 |
| 36.0 | A | 0.0866 | 0.956 | 0.2048 | 0.2210 |
| 36.7 | A | 0.0910 | 0.604 | -0.0442 | 0.1997 |
| 38.7 | A | 0.0299 | 1.567 | -0.1618 | 0.1618 |
| 39.7 | A | 0.0389 | 1.381 | -0.0070 | 0.1315 |
| 41.4 | A | 0.0838 | 0.703 | -0.1089 | 0.1355 |
| 41.9 | A | 0.0577 | 1.039 | 0.0203 | 0.1861 |
| 42.5 | A | 0.0523 | 1.144 | -0.0256 | 0.1079 |
| 43.3 | A | 0.0593 | 1.294 | -0.0004 | 0.2015 |
| 44.7 | A | 0.0690 | 1.102 | 0.0538 | 0.1505 |
| 45.8 | A | 0.0906 | 1.685 | 0.0251 | 0.3317 |
| 48.1 | A | 0.0852 | 0.607 | 0.0007 | 0.0834 |
| 48.5 | A | 0.0584 | 1.939 | -0.1706 | 0.1706 |
| 49.6 | A | 0.0904 | 0.647 | -0.0607 | 0.0656 |
| 50.4 | A | 0.1600 | 0.796 | 0.0403 | 0.2195 |
| 51.1 | A | 0.1077 | 1.094 | 0.0167 | 0.1365 |
| 51.9 | A | 0.0873 | 1.141 | 0.1861 | 0.1861 |
| 53.7 | A | 0.1247 | 1.650 | -0.0347 | 0.2579 |
| 54.3 | A | 0.0653 | 2.075 | -0.1378 | 0.1978 |
| 55.1 | A | 0.1119 | 1.822 | 0.1113 | 0.2528 |
| 58.0 | A | 0.0641 | 1.154 | 0.0000 | 0.0825 |
| 58.9 | A | 0.1533 | 2.646 | 0.2518 | 0.4445 |
| 59.5 | A | 0.1695 | 1.391 | -0.0038 | 0.2608 |
| 60.5 | A | 0.0792 | 1.112 | 0.0705 | 0.1112 |
| 60.8 | A | 0.1016 | 2.506 | 0.1154 | 0.2952 |
| 62.7 | A | 0.1433 | 1.689 | 0.0240 | 0.3482 |
| 63.9 | A | 0.1208 | 1.629 | -0.0257 | 0.1683 |
| 65.6 | A | 0.0477 | 1.269 | -0.0519 | 0.0519 |
| 66.9 | A | 0.0413 | 3.014 | -0.0123 | 0.1396 |
| 67.0 | A | 0.1500 | 1.667 | -0.0076 | 0.2271 |
| 68.9 | A | 0.0312 | 1.689 | -0.0058 | 0.0469 |
| 70.6 | A | 0.0936 | 1.323 | 0.0889 | 0.0889 |
| 70.9 | A | 0.0902 | 1.072 | -0.0171 | 0.0813 |
| 72.2 | A | 0.1081 | 2.425 | 0.0090 | 0.2573 |
| 74.5 | A | 0.1069 | 2.170 | 0.0453 | 0.2429 |
| 75.6 | A | 0.1177 | 1.458 | 0.0186 | 0.1215 |
| 76.8 | A | 0.0949 | 0.762 | 0.0031 | 0.0431 |
| 77.2 | A | 0.1901 | 1.377 | -0.0064 | 0.1259 |
| 79.4 | A | 0.0856 | 1.423 | -0.0225 | 0.0894 |
| 81.3 | A | 0.0834 | 2.607 | -0.0098 | 0.1214 |
| 82.5 | A | 0.1278 | 1.322 | -0.0180 | 0.1209 |
| 83.5 | A | 0.0598 | 1.201 | -0.0056 | 0.0354 |
| 84.8 | A | 0.0968 | 3.610 | 0.2096 | 0.2096 |
| 85.0 | A | 0.0809 | 0.656 | -0.0078 | 0.0274 |
| 86.0 | A | 0.0974 | 1.186 | -0.0248 | 0.0695 |
| 88.2 | A | 0.0617 | 0.828 | -0.0017 | 0.0276 |
| 89.9 | A | 0.0304 | 2.526 | -0.0004 | 0.0331 |
| 90.7 | A | 0.0534 | 0.508 | 0.0147 | 0.0147 |
| 91.3 | A | 0.0347 | 1.133 | 0.0011 | 0.0208 |
| 93.6 | A | 0.1216 | 2.745 | -0.0081 | 0.1874 |
| 95.0 | A | 0.1825 | 1.571 | -0.0064 | 0.1323 |
| 95.5 | A | 0.0750 | 1.763 | -0.0074 | 0.0560 |
| 96.5 | A | 0.1333 | 2.788 | -0.0663 | 0.2215 |
| 98.9 | A | 0.1082 | 1.873 | 0.0229 | 0.1111 |
| 100.4 | A | 0.2529 | 1.907 | -0.0020 | 0.1790 |
| 101.4 | A | 0.0661 | 2.307 | 0.0271 | 0.0454 |
| 104.2 | A | 0.0774 | 3.385 | -0.0491 | 0.1317 |
| 105.9 | A | 0.1243 | 1.992 | -0.0078 | 0.1278 |
| 107.5 | A | 0.1522 | 3.514 | 0.2835 | 0.2835 |
| 108.3 | A | 0.0733 | 2.215 | 0.0036 | 0.0730 |
| 109.5 | A | 0.1350 | 1.512 | -0.0082 | 0.0619 |
| 110.9 | A | 0.0279 | 2.170 | -0.0020 | 0.0297 |
| 111.3 | A | 0.0563 | 1.733 | -0.0008 | 0.0402 |
| 111.8 | A | 0.1435 | 1.665 | -0.0167 | 0.0655 |
| 114.1 | A | 0.1311 | 1.710 | 0.0318 | 0.1173 |
| 114.7 | A | 0.1610 | 1.997 | -0.0632 | 0.0955 |
| 116.2 | A | 0.0227 | 2.423 | 0.0061 | 0.0162 |
| 117.1 | A | 0.0875 | 2.713 | -0.0844 | 0.0844 |
| 119.5 | A | 0.1672 | 1.647 | -0.0277 | 0.0477 |
| 120.9 | A | 0.1828 | 2.028 | -0.0140 | 0.1318 |
| 121.2 | A | 0.1135 | 2.743 | 0.0369 | 0.0820 |
| 123.1 | A | 0.1673 | 1.466 | 0.0516 | 0.0806 |
| 124.1 | A | 0.1778 | 1.720 | -0.0230 | 0.0627 |
| 129.1 | A | 0.0833 | 2.297 | 0.0073 | 0.0398 |
| 129.4 | A | 0.1359 | 1.939 | 0.0419 | 0.0621 |
| 131.5 | A | 0.2159 | 1.436 | -0.0042 | 0.0858 |
| 134.8 | A | 0.0802 | 2.452 | 0.0118 | 0.0448 |
| 138.7 | A | 0.0744 | 1.423 | -0.0122 | 0.0152 |
| 140.5 | A | 0.3333 | 0.886 | 0.0047 | 0.0468 |
| 141.7 | A | 0.1424 | 3.255 | -0.0016 | 0.0958 |
| 145.7 | A | 0.1370 | 1.376 | 0.0019 | 0.0358 |
| 148.7 | A | 0.1159 | 2.517 | 0.0267 | 0.0524 |
| 149.2 | A | 0.2847 | 3.626 | -0.1115 | 0.1694 |
| 150.1 | A | 0.1502 | 1.321 | 0.0043 | 0.0347 |
| 151.6 | A | 0.2284 | 1.432 | 0.0192 | 0.0659 |
| 154.5 | A | 0.1030 | 3.371 | 0.0069 | 0.0667 |
| 156.6 | A | 0.2050 | 2.779 | 0.0033 | 0.0777 |
| 160.1 | A | 0.2287 | 1.468 | -0.0635 | 0.0635 |
| 162.8 | A | 0.0347 | 2.499 | 0.0081 | 0.0157 |
| 164.1 | A | 0.0591 | 1.850 | 0.0001 | 0.0222 |
| 165.7 | A | 0.2373 | 1.275 | 0.0510 | 0.0510 |
| 169.4 | A | 0.1158 | 3.116 | 0.0005 | 0.0664 |
| 169.6 | A | 0.2490 | 2.464 | -0.0494 | 0.1077 |
| 172.8 | A | 0.0812 | 5.365 | 0.0316 | 0.0653 |
| 174.1 | A | 0.1540 | 2.617 | -0.0044 | 0.0553 |
| 175.1 | A | 0.3150 | 2.238 | 0.0594 | 0.0893 |
| 176.2 | A | 0.0961 | 2.881 | 0.0177 | 0.0353 |
| 183.6 | A | 0.1946 | 2.333 | -0.0072 | 0.0541 |
| 189.5 | A | 0.3408 | 2.848 | -0.1449 | 0.1449 |
| 190.5 | A | 0.1207 | 7.758 | 0.0916 | 0.1379 |
| 194.8 | A | 0.1175 | 2.786 | -0.0021 | 0.0368 |
| 196.2 | A | 0.1138 | 6.741 | -0.0461 | 0.1174 |
| 196.5 | A | 0.1461 | 4.638 | 0.0004 | 0.1140 |
| 202.7 | A | 0.0734 | 6.779 | 0.0075 | 0.0730 |
| 206.8 | A | 0.1174 | 1.411 | -0.0046 | 0.0198 |
| 208.3 | A | 0.1332 | 5.194 | 0.0375 | 0.1141 |
| 210.9 | A | 0.4844 | 3.749 | 0.2154 | 0.2154 |
| 213.7 | A | 0.1010 | 2.952 | 0.0068 | 0.0267 |
| 215.6 | A | 0.1692 | 2.079 | 0.0104 | 0.0215 |
| 218.1 | A | 0.2628 | 1.210 | 0.0108 | 0.0254 |
| 219.7 | A | 0.2730 | 3.725 | -0.0670 | 0.1308 |
| 221.7 | A | 0.2213 | 2.072 | -0.0230 | 0.0355 |
| 239.2 | A | 0.3941 | 2.895 | -0.0011 | 0.1423 |
| 246.2 | A | 0.2483 | 5.724 | -0.1046 | 0.1046 |
| 249.2 | A | 0.1987 | 3.716 | 0.0617 | 0.0617 |
| 254.9 | A | 0.2494 | 3.058 | -0.0103 | 0.0389 |
| 265.1 | A | 0.0834 | 2.774 | -0.0059 | 0.0168 |
| 290.1 | A | 0.0700 | 8.247 | -0.0239 | 0.0239 |
| 292.0 | A | 0.2306 | 4.121 | 0.0145 | 0.0347 |
| 298.0 | A | 0.3215 | 13.353 | -0.0412 | 0.2131 |
| 298.6 | A | 0.2763 | 9.750 | -0.0402 | 0.1126 |
| 305.1 | A | 0.0857 | 6.677 | 0.0114 | 0.0187 |
| 306.9 | A | 0.4590 | 10.029 | -0.0642 | 0.1419 |
| 313.8 | A | 0.3831 | 10.465 | -0.0351 | 0.1831 |
| 314.2 | A | 0.8827 | 4.204 | 0.0009 | 0.1728 |
| 315.6 | A | 0.3070 | 5.444 | 0.0006 | 0.0765 |
| 316.2 | A | 0.2803 | 8.857 | 0.0597 | 0.0798 |
| 326.6 | A | 0.4278 | 3.624 | -0.0026 | 0.0676 |
| 330.4 | A | 0.0448 | 3.924 | 0.0011 | 0.0063 |
| 332.2 | A | 0.1251 | 7.576 | 0.0268 | 0.0295 |
| 334.6 | A | 0.2702 | 7.550 | -0.0556 | 0.1004 |
| 335.5 | A | 0.6482 | 12.793 | 0.4133 | 0.4133 |
| 335.9 | A | 0.2764 | 3.204 | 0.0005 | 0.0458 |
| 336.9 | A | 0.0945 | 14.663 | -0.0323 | 0.0621 |
| 339.4 | A | 0.1563 | 9.960 | -0.0154 | 0.0583 |
| 341.8 | A | 0.4640 | 4.877 | -0.0368 | 0.1201 |
| 343.2 | A | 0.3090 | 5.544 | -0.0014 | 0.0575 |
| 344.0 | A | 0.1227 | 3.139 | -0.0006 | 0.0161 |
| 346.5 | A | 0.2490 | 11.263 | 0.0592 | 0.1135 |
| 347.7 | A | 0.3544 | 8.396 | -0.1184 | 0.1233 |
| 348.7 | A | 0.4444 | 7.297 | 0.1026 | 0.1401 |
| 356.2 | A | 0.2066 | 6.634 | 0.0192 | 0.0708 |
| 358.3 | A | 0.1567 | 8.096 | 0.0448 | 0.0448 |
| 363.1 | A | 0.2240 | 13.210 | -0.1171 | 0.1171 |
| 388.7 | A | 0.2319 | 4.236 | -0.0252 | 0.0252 |
| 392.2 | A | 0.3233 | 4.514 | -0.0037 | 0.0467 |
| 394.7 | A | 0.2694 | 5.063 | 0.0025 | 0.0501 |
| 395.6 | A | 0.7040 | 8.521 | 0.0116 | 0.1848 |
| 398.5 | A | 0.1643 | 7.671 | 0.0249 | 0.0384 |
| 403.3 | A | 0.2805 | 3.691 | -0.0103 | 0.0219 |
| 409.1 | A | 0.3152 | 9.017 | 0.0211 | 0.0827 |
| 417.6 | A | 0.4497 | 4.832 | -0.0132 | 0.0654 |
| 432.7 | A | 0.3382 | 7.099 | 0.0077 | 0.0878 |
| 434.9 | A | 0.3256 | 8.252 | -0.0080 | 0.1043 |
| 441.1 | A | 0.2861 | 8.617 | 0.0152 | 0.0817 |
| 445.6 | A | 0.2840 | 3.857 | 0.0009 | 0.0425 |
| 449.1 | A | 0.5015 | 10.220 | 0.0237 | 0.1716 |
| 472.7 | A | 0.3070 | 2.258 | -0.0004 | 0.0187 |
| 473.7 | A | 0.1169 | 0.963 | -0.0001 | 0.0036 |
| 474.5 | A | 0.0760 | 1.880 | 0.0000 | 0.0030 |
| 474.7 | A | 0.2069 | 2.785 | 0.0009 | 0.0129 |
| 484.5 | A | 0.0619 | 1.970 | -0.0005 | 0.0029 |
| 485.1 | A | 0.0411 | 2.383 | 0.0004 | 0.0026 |
| 486.4 | A | 0.1447 | 1.102 | -0.0002 | 0.0044 |
| 487.4 | A | 0.1452 | 2.726 | 0.0000 | 0.0055 |
| 488.3 | A | 0.0960 | 3.818 | -0.0006 | 0.0098 |
| 491.1 | A | 0.0730 | 2.437 | 0.0001 | 0.0053 |

Together with the electrons' part, the tensor at zero strain is:

```
-1.752   0.434   0.801
-0.258   2.032   0.573
 0.453   0.587   0.793
-0.042   1.326   1.775
 1.267   0.228   0.575
 1.926   0.462  -0.089
```

So r₂₂ is 1.393 from the electrons plus 0.639 from the ions, or 2.032 pm/V. The estimate for d gives an error of 0.001, an error of 0.351 Å² in each atom's Raman slopes 0.079, the tests of the frequencies 0.002 and the error of ε∞ 0.005, which is 0.079 in quadrature. A slow field also strains the crystal, which adds a part that isn't included. The light's frequency is taken as zero.

The error bars are numerical, and rounded up. They leave out the functional's own error, which is usually the larger, and all effects of temperature.

## Ordering F1-16 (P1)

It stands for 20% of the polymorph at 300 K. Its modes are its own, so what follows isn't averaged with other orderings.

The modes are from r²SCAN+rVV10, and the response to a field from r²SCAN, in our DFT code.

A field changes the inverse of ε∞ by r times the field, which is the linear electro-optic effect. In a field too fast for the crystal to change its shape, r has two parts. The electrons' is −4d/n⁴ along a principal axis, from the second-harmonic tensor d that was calculated with the piezoelectricity. In pm/V, with the light's pairs xx, yy, zz, yz, xz and xy as rows and the field along x, y and z as columns, it is:

```
-0.173   0.090   0.538
 0.051   1.445   0.395
 0.548   0.646  -0.010
-0.137   0.425   0.605
 0.565  -0.152   0.554
 0.071   0.080  -0.130
```

The ions' part comes from modes that both carry a dipole p and have a Raman tensor R. A field E moves the mode by p·E/ω², which changes ε∞ by 4πR/V times that. The dipoles and tensors are those calculated for the infrared and Raman spectra. Each mode gives the following to r₆₁, the largest entry of the whole, and to its own largest entry, in pm/V:

| cm⁻¹ | Symmetry | Size of p (e/√amu) | Size of R (Å²/√amu) | To r₆₁ | Its largest |
| --- | --- | --- | --- | --- | --- |
| 15.6 | A | 0.1040 | 1.225 | 0.8704 | 1.8740 |
| 21.5 | A | 0.0585 | 1.774 | 0.1225 | 0.8856 |
| 23.2 | A | 0.0818 | 0.893 | 0.6013 | 0.6013 |
| 24.7 | A | 0.0844 | 1.190 | 0.5739 | 0.5739 |
| 26.0 | A | 0.0468 | 1.534 | 0.1659 | 0.5455 |
| 28.6 | A | 0.0532 | 0.639 | -0.0410 | 0.1985 |
| 29.8 | A | 0.0859 | 1.113 | -0.0561 | 0.3668 |
| 30.6 | A | 0.0952 | 1.325 | -0.0018 | 0.5374 |
| 32.7 | A | 0.0369 | 1.318 | -0.1124 | 0.1667 |
| 33.0 | A | 0.1196 | 1.276 | -0.1314 | 0.4242 |
| 35.4 | A | 0.0800 | 0.597 | -0.0974 | 0.1471 |
| 36.0 | A | 0.0824 | 1.239 | 0.0180 | 0.2846 |
| 38.0 | A | 0.0341 | 1.936 | -0.1218 | 0.2203 |
| 38.8 | A | 0.0168 | 1.807 | -0.0054 | 0.1408 |
| 40.2 | A | 0.0378 | 1.054 | -0.0467 | 0.0955 |
| 41.3 | A | 0.0686 | 0.796 | -0.0792 | 0.1345 |
| 42.0 | A | 0.0659 | 1.276 | 0.0149 | 0.2333 |
| 43.0 | A | 0.0948 | 0.611 | -0.0217 | 0.1295 |
| 43.6 | A | 0.0866 | 1.444 | -0.0262 | 0.3532 |
| 45.5 | A | 0.0921 | 1.875 | 0.1513 | 0.3167 |
| 46.2 | A | 0.0833 | 0.954 | -0.0350 | 0.1843 |
| 47.8 | A | 0.0924 | 1.402 | -0.1545 | 0.2203 |
| 48.4 | A | 0.0372 | 1.362 | 0.0152 | 0.0750 |
| 49.4 | A | 0.1300 | 0.911 | -0.0573 | 0.2990 |
| 51.1 | A | 0.0927 | 1.444 | 0.1122 | 0.1476 |
| 51.5 | A | 0.1076 | 0.551 | -0.0610 | 0.1272 |
| 52.2 | A | 0.1185 | 1.520 | -0.0277 | 0.2774 |
| 54.1 | A | 0.1351 | 1.487 | 0.0701 | 0.3217 |
| 55.2 | A | 0.1274 | 2.677 | 0.4887 | 0.4887 |
| 57.2 | A | 0.0817 | 1.787 | -0.2022 | 0.2022 |
| 58.2 | A | 0.0593 | 1.522 | -0.0744 | 0.0892 |
| 58.6 | A | 0.1761 | 1.556 | 0.0838 | 0.4626 |
| 59.2 | A | 0.1838 | 1.793 | -0.0181 | 0.3592 |
| 59.8 | A | 0.0979 | 1.208 | -0.0060 | 0.2294 |
| 60.8 | A | 0.0800 | 0.726 | 0.0093 | 0.0787 |
| 61.8 | A | 0.0856 | 1.580 | -0.0155 | 0.1430 |
| 63.2 | A | 0.1006 | 3.209 | 0.1688 | 0.3020 |
| 64.1 | A | 0.1183 | 2.009 | 0.0846 | 0.3062 |
| 65.7 | A | 0.0392 | 1.778 | 0.0083 | 0.0875 |
| 67.7 | A | 0.1074 | 2.294 | -0.0285 | 0.2870 |
| 68.3 | A | 0.0924 | 1.129 | 0.0396 | 0.0947 |
| 69.3 | A | 0.0849 | 1.709 | -0.0271 | 0.1134 |
| 71.1 | A | 0.1905 | 1.786 | -0.0363 | 0.3619 |
| 71.5 | A | 0.0762 | 1.728 | 0.0400 | 0.1037 |
| 72.6 | A | 0.0921 | 3.121 | 0.0994 | 0.2038 |
| 73.7 | A | 0.0809 | 1.449 | -0.0544 | 0.0922 |
| 74.1 | A | 0.1026 | 1.658 | 0.0933 | 0.1000 |
| 76.8 | A | 0.0196 | 2.280 | -0.0112 | 0.0349 |
| 77.6 | A | 0.1626 | 1.585 | -0.0232 | 0.2274 |
| 79.4 | A | 0.0669 | 1.436 | 0.0386 | 0.0596 |
| 80.8 | A | 0.0601 | 2.814 | -0.0612 | 0.1250 |
| 82.1 | A | 0.0554 | 0.858 | -0.0021 | 0.0337 |
| 83.5 | A | 0.1348 | 1.269 | 0.0003 | 0.1483 |
| 85.1 | A | 0.0244 | 1.245 | 0.0015 | 0.0199 |
| 86.4 | A | 0.0718 | 1.986 | -0.0193 | 0.0797 |
| 88.0 | A | 0.0458 | 2.313 | 0.0411 | 0.0466 |
| 88.8 | A | 0.1237 | 0.949 | -0.0001 | 0.0880 |
| 90.2 | A | 0.1369 | 0.698 | 0.0012 | 0.0701 |
| 91.8 | A | 0.2255 | 1.484 | -0.0043 | 0.2050 |
| 93.3 | A | 0.1183 | 1.987 | -0.0408 | 0.1580 |
| 94.1 | A | 0.1061 | 2.545 | 0.0018 | 0.1133 |
| 96.1 | A | 0.1210 | 2.531 | 0.0000 | 0.1420 |
| 97.0 | A | 0.1466 | 1.048 | 0.0044 | 0.1047 |
| 99.6 | A | 0.0717 | 1.741 | -0.0004 | 0.0434 |
| 101.0 | A | 0.0386 | 3.222 | 0.0055 | 0.0502 |
| 102.0 | A | 0.1617 | 2.668 | -0.0702 | 0.1881 |
| 104.1 | A | 0.0952 | 1.541 | -0.0072 | 0.0731 |
| 105.3 | A | 0.0695 | 4.440 | -0.0032 | 0.1186 |
| 107.5 | A | 0.1575 | 1.385 | -0.0298 | 0.0671 |
| 107.8 | A | 0.0963 | 2.826 | 0.0071 | 0.1363 |
| 109.1 | A | 0.1504 | 1.545 | 0.0009 | 0.0612 |
| 110.6 | A | 0.1506 | 0.710 | 0.0154 | 0.0360 |
| 111.9 | A | 0.1733 | 2.076 | 0.0166 | 0.1095 |
| 112.3 | A | 0.0156 | 1.009 | -0.0019 | 0.0052 |
| 114.1 | A | 0.1740 | 2.222 | 0.0051 | 0.1819 |
| 115.4 | A | 0.0802 | 2.634 | 0.0665 | 0.0665 |
| 116.5 | A | 0.1284 | 2.614 | 0.0019 | 0.1568 |
| 118.2 | A | 0.1530 | 1.686 | 0.0615 | 0.0615 |
| 120.0 | A | 0.0946 | 2.194 | 0.0109 | 0.0840 |
| 120.7 | A | 0.1312 | 1.375 | 0.0120 | 0.0671 |
| 121.5 | A | 0.1607 | 3.036 | 0.0771 | 0.1439 |
| 123.2 | A | 0.1802 | 1.238 | 0.0069 | 0.0686 |
| 124.5 | A | 0.2059 | 1.508 | 0.0113 | 0.0843 |
| 125.9 | A | 0.1043 | 2.423 | -0.0226 | 0.0568 |
| 127.6 | A | 0.0552 | 2.246 | 0.0165 | 0.0407 |
| 129.8 | A | 0.1455 | 1.813 | -0.0009 | 0.0510 |
| 131.6 | A | 0.1267 | 2.306 | -0.0047 | 0.0751 |
| 134.5 | A | 0.2534 | 1.995 | -0.0377 | 0.1428 |
| 140.2 | A | 0.1045 | 1.694 | 0.0339 | 0.0339 |
| 141.4 | A | 0.2105 | 3.264 | 0.1396 | 0.1396 |
| 145.4 | A | 0.2184 | 2.530 | -0.0823 | 0.1301 |
| 146.9 | A | 0.2179 | 1.474 | 0.0385 | 0.0564 |
| 148.5 | A | 0.2021 | 3.320 | 0.0741 | 0.1043 |
| 150.1 | A | 0.2254 | 1.352 | 0.0342 | 0.0567 |
| 151.6 | A | 0.1633 | 1.561 | -0.0122 | 0.0538 |
| 154.0 | A | 0.0825 | 3.718 | -0.0087 | 0.0582 |
| 155.2 | A | 0.1611 | 2.383 | -0.0515 | 0.0515 |
| 160.2 | A | 0.2281 | 1.537 | -0.0005 | 0.0652 |
| 162.3 | A | 0.0698 | 2.177 | -0.0124 | 0.0224 |
| 164.0 | A | 0.1258 | 1.413 | -0.0092 | 0.0190 |
| 165.0 | A | 0.2416 | 2.091 | 0.0205 | 0.0668 |
| 167.8 | A | 0.0858 | 2.792 | 0.0053 | 0.0494 |
| 169.5 | A | 0.1107 | 2.689 | -0.0486 | 0.0486 |
| 171.8 | A | 0.0720 | 5.324 | -0.0541 | 0.0541 |
| 173.8 | A | 0.1812 | 2.562 | -0.0269 | 0.0458 |
| 174.3 | A | 0.0836 | 3.292 | -0.0232 | 0.0326 |
| 175.4 | A | 0.3546 | 1.721 | 0.0010 | 0.1065 |
| 178.9 | A | 0.2419 | 2.527 | -0.0517 | 0.0890 |
| 189.8 | A | 0.0743 | 8.091 | -0.0053 | 0.0963 |
| 193.2 | A | 0.3084 | 2.670 | 0.0117 | 0.0806 |
| 194.4 | A | 0.0971 | 1.143 | -0.0043 | 0.0103 |
| 195.3 | A | 0.1001 | 8.123 | 0.0019 | 0.1197 |
| 197.7 | A | 0.2291 | 3.715 | 0.0014 | 0.1196 |
| 203.3 | A | 0.1067 | 5.688 | -0.0198 | 0.0896 |
| 206.0 | A | 0.1466 | 0.932 | 0.0014 | 0.0180 |
| 208.4 | A | 0.0998 | 4.904 | 0.0012 | 0.0664 |
| 210.9 | A | 0.3421 | 4.378 | -0.0209 | 0.1891 |
| 212.0 | A | 0.3454 | 3.615 | 0.0082 | 0.1079 |
| 215.7 | A | 0.1701 | 1.420 | 0.0022 | 0.0154 |
| 217.1 | A | 0.2199 | 2.272 | 0.0034 | 0.0497 |
| 219.2 | A | 0.2532 | 3.170 | -0.0016 | 0.1121 |
| 222.7 | A | 0.2457 | 2.037 | -0.0050 | 0.0395 |
| 233.4 | A | 0.3471 | 2.657 | 0.0006 | 0.0884 |
| 242.0 | A | 0.2750 | 6.038 | 0.0007 | 0.1085 |
| 248.8 | A | 0.3176 | 3.349 | 0.0493 | 0.0562 |
| 251.8 | A | 0.0872 | 3.552 | -0.0008 | 0.0283 |
| 266.0 | A | 0.0821 | 2.837 | -0.0018 | 0.0160 |
| 291.1 | A | 0.0775 | 9.454 | 0.0359 | 0.0359 |
| 293.6 | A | 0.2567 | 3.365 | -0.0017 | 0.0309 |
| 298.1 | A | 0.3004 | 13.677 | 0.1944 | 0.1944 |
| 298.8 | A | 0.4044 | 12.184 | -0.2085 | 0.2085 |
| 304.4 | A | 0.0691 | 3.693 | 0.0008 | 0.0093 |
| 308.7 | A | 0.4780 | 10.709 | -0.1988 | 0.1988 |
| 313.0 | A | 0.1129 | 9.583 | 0.0115 | 0.0467 |
| 313.9 | A | 0.5405 | 7.685 | 0.1341 | 0.1702 |
| 315.0 | A | 0.8196 | 6.588 | 0.2148 | 0.2148 |
| 315.8 | A | 0.2560 | 7.332 | 0.0409 | 0.0852 |
| 326.8 | A | 0.4340 | 4.947 | 0.0635 | 0.0849 |
| 330.0 | A | 0.1451 | 2.488 | 0.0016 | 0.0130 |
| 331.7 | A | 0.0282 | 5.405 | 0.0058 | 0.0058 |
| 333.2 | A | 0.5346 | 4.392 | -0.0024 | 0.1228 |
| 334.5 | A | 0.2983 | 6.640 | -0.0033 | 0.0794 |
| 335.3 | A | 0.3117 | 19.318 | 0.0014 | 0.2940 |
| 336.4 | A | 0.0716 | 12.227 | 0.0010 | 0.0375 |
| 338.8 | A | 0.2772 | 6.421 | -0.0627 | 0.0627 |
| 340.7 | A | 0.3472 | 3.151 | -0.0026 | 0.0411 |
| 344.0 | A | 0.4432 | 4.890 | -0.0072 | 0.0960 |
| 344.9 | A | 0.1252 | 7.478 | 0.0004 | 0.0432 |
| 346.6 | A | 0.2560 | 5.166 | -0.0180 | 0.0418 |
| 348.0 | A | 0.5115 | 9.825 | 0.0137 | 0.2381 |
| 349.4 | A | 0.3234 | 11.035 | 0.0074 | 0.1560 |
| 357.2 | A | 0.2524 | 9.702 | -0.0037 | 0.1082 |
| 357.8 | A | 0.1683 | 4.825 | -0.0001 | 0.0205 |
| 363.5 | A | 0.2441 | 12.544 | -0.0007 | 0.1238 |
| 386.5 | A | 0.2176 | 4.102 | 0.0015 | 0.0231 |
| 391.7 | A | 0.3209 | 5.776 | 0.0089 | 0.0637 |
| 393.9 | A | 0.1185 | 4.845 | -0.0006 | 0.0173 |
| 395.1 | A | 0.7684 | 7.558 | 0.0019 | 0.1744 |
| 398.0 | A | 0.2341 | 7.113 | 0.0002 | 0.0556 |
| 403.3 | A | 0.1433 | 4.934 | -0.0022 | 0.0161 |
| 409.4 | A | 0.3105 | 8.884 | 0.0001 | 0.0766 |
| 416.7 | A | 0.4562 | 4.303 | 0.0000 | 0.0588 |
| 434.7 | A | 0.3102 | 8.079 | -0.0001 | 0.0953 |
| 437.9 | A | 0.2719 | 7.071 | 0.0000 | 0.0760 |
| 440.3 | A | 0.2205 | 5.156 | 0.0006 | 0.0388 |
| 444.4 | A | 0.6177 | 13.513 | -0.0001 | 0.3179 |
| 447.7 | A | 0.1717 | 3.811 | -0.0019 | 0.0108 |
| 470.2 | A | 0.2490 | 2.073 | -0.0063 | 0.0122 |
| 472.0 | A | 0.1629 | 2.177 | -0.0033 | 0.0102 |
| 473.1 | A | 0.1353 | 1.272 | 0.0005 | 0.0041 |
| 475.0 | A | 0.2001 | 2.612 | 0.0004 | 0.0115 |
| 482.1 | A | 0.0632 | 2.285 | 0.0003 | 0.0037 |
| 484.6 | A | 0.0488 | 2.428 | 0.0002 | 0.0030 |
| 485.4 | A | 0.1393 | 1.176 | 0.0002 | 0.0038 |
| 487.9 | A | 0.1330 | 4.151 | -0.0050 | 0.0116 |
| 490.0 | A | 0.1134 | 2.548 | 0.0000 | 0.0100 |
| 491.4 | A | 0.0764 | 2.102 | 0.0016 | 0.0045 |

Together with the electrons' part, the tensor at zero strain is:

```
-1.074   0.659   1.103
-1.908   1.437  -0.284
 0.112   0.365   0.393
-0.092   1.238   1.750
-0.121   0.089   0.069
 2.629   1.053   0.577
```

So r₆₁ is 0.071 from the electrons plus 2.558 from the ions, or 2.629 pm/V. The estimate for d gives an error of 0.001, an error of 0.211 Å² in each atom's Raman slopes 0.096, the tests of the frequencies 0.019 and the error of ε∞ 0.007, which is 0.098 in quadrature. A slow field also strains the crystal, which adds a part that isn't included. The light's frequency is taken as zero.

The error bars are numerical, and rounded up. They leave out the functional's own error, which is usually the larger, and all effects of temperature.
